# Searches of neighbouring compositions: ZrTa2In3F23

DFT here is VASP in r²SCAN+rVV10. “The potential” is a learned interatomic potential.

ZrTaInF12, as DFT relaxed it:
P-1; a 6.967, b 7.187, c 7.674, α 101.2, β 91.3, γ 90.2
Zr 2i 0.746 0.055 0.262
Ta 2i 0.252 0.448 0.733
In 2i 0.743 0.206 0.791
F 2i 0.585 0.318 0.287
F 2i 0.478 0.629 0.305
F 2i 0.024 0.978 0.209
F 2i 0.991 0.389 0.803
F 2i 0.688 0.070 0.004
F 2i 0.907 0.306 0.228
F 2i 0.307 0.570 0.989
F 2i 0.803 0.535 0.501
F 2i 0.299 0.236 0.886
F 2i 0.467 0.998 0.315
F 2i 0.215 0.174 0.592
F 2i 0.193 0.826 0.480
Zr has 8 F at 2.04–2.19 Å; Ta has 8 F at 1.85–2.12 Å; In has 7 F at 2.10–2.15 Å.

The relaxation of ZrTaInF12 on the coarser k-mesh, printed by the script:
step   energy/eV  volume/Å³  force/(eV/Å)  pressure/GPa  cycles
   1  -367.36289    378.739        0.4456         2.122       9
   2  -367.36812    371.207        0.4424         2.794      13
   3  -367.41023     376.16        0.0847        -0.575      13
   4  -367.40968      381.3        0.0872        -0.583      14
   5  -367.42298    377.449        0.0292         0.243      12
   6  -367.42194    375.589        0.0346         0.157      14
   7  -367.42431    376.875        0.0058        -0.032      20

VASP's OSZICAR for ZrTaInF12, on the final 4×4×3 k-mesh:
       N       E                     dE             d eps       ncg     rms          rms(c)
DAV:   1    -0.367918190601E+03   -0.36792E+03   -0.10015E+01 14888   0.145E+01    0.711E+01
DAV:   2    -0.367412612513E+03    0.50558E+00   -0.17724E+00 16040   0.126E+01    0.421E+01
DAV:   3    -0.367434675736E+03   -0.22063E-01   -0.35611E-01 15736   0.540E+00    0.513E+00
DAV:   4    -0.367425337621E+03    0.93381E-02   -0.53365E-02 16200   0.248E+00    0.537E-01
DAV:   5    -0.367425106379E+03    0.23124E-03   -0.89911E-03 15592   0.703E-01    0.264E-01
DAV:   6    -0.367425043558E+03    0.62821E-04   -0.14298E-03 15920   0.500E-01    0.249E-01
DAV:   7    -0.367425030974E+03    0.12584E-04   -0.24761E-04 14736   0.142E-01    0.828E-02
DAV:   8    -0.367425016656E+03    0.14318E-04   -0.48782E-05  9760   0.103E-01    0.595E-02
DAV:   9    -0.367425015198E+03    0.14582E-05   -0.10780E-05  7208   0.449E-02
   1 F= -.36742502E+03 E0= -.36742502E+03  d E =-.128111E-29

ZrTaIn2F15, as DFT relaxed it:
P1; a 7.853, b 7.914, c 7.943, α 78.7, β 81.1, γ 79.7
Zr 0.282 0.464 0.194
Zr 0.690 0.460 0.775
Ta 0.687 0.037 0.330
Ta 0.120 0.057 0.768
In 0.628 0.948 0.865
In 0.755 0.531 0.239
In 0.222 0.951 0.268
In 0.187 0.554 0.691
F 0.507 0.244 0.279
F 0.601 0.221 0.815
F 0.749 0.741 0.036
F 0.187 0.804 0.790
F 0.678 0.028 0.574
F 0.209 0.273 0.771
F 0.482 0.469 0.991
F 0.456 0.958 0.391
F 0.798 0.418 0.004
F 0.433 0.960 0.071
F 0.166 0.503 0.965
F 0.089 0.036 0.014
F 0.452 0.520 0.671
F 0.488 0.570 0.273
F 0.734 0.055 0.086
F 0.920 0.250 0.748
F 0.211 0.221 0.201
F 0.201 0.757 0.481
F 0.729 0.784 0.349
F 0.217 0.729 0.154
F 0.799 0.246 0.313
F 0.136 0.085 0.523
F 0.903 0.951 0.787
F 0.238 0.428 0.459
F 0.944 0.960 0.332
F 0.744 0.462 0.516
F 0.613 0.724 0.767
F 0.010 0.511 0.263
F 0.921 0.582 0.702
F 0.376 0.007 0.750
Zr has 8 F at 2.03–2.33 Å; Ta has 7 F at 1.90–2.00 Å; In has 7 or 8 F at 2.02–2.42 Å.

The relaxation of ZrTaIn2F15 on the coarser k-mesh, printed by the script:
step   energy/eV  volume/Å³  force/(eV/Å)  pressure/GPa  cycles
   1  -451.07448    470.753        0.3534         2.204      10
   2  -451.14079     471.94         0.105        -0.184      17
   3  -451.14084    473.829        0.0547        -0.272      18
   4   -451.1481    472.657        0.0236        -0.054      13

VASP's OSZICAR for ZrTaIn2F15, on the final 3×3×3 k-mesh:
       N       E                     dE             d eps       ncg     rms          rms(c)
DAV:   1    -0.451233927859E+03   -0.45123E+03   -0.13030E+01 10584   0.471E+01    0.680E+01
DAV:   2    -0.451148743778E+03    0.85184E-01   -0.13388E+00 11088   0.184E+01    0.472E+01
DAV:   3    -0.451169622918E+03   -0.20879E-01   -0.51358E-01 10280   0.160E+01    0.805E+00
DAV:   4    -0.451148603090E+03    0.21020E-01   -0.14877E-01 10760   0.798E+00    0.745E-01
DAV:   5    -0.451149289792E+03   -0.68670E-03   -0.21988E-02 11136   0.139E+00    0.535E-01
DAV:   6    -0.451149177850E+03    0.11194E-03   -0.35385E-03 11144   0.611E-01    0.309E-01
DAV:   7    -0.451149195163E+03   -0.17313E-04   -0.10066E-03 11144   0.272E-01    0.287E-01
DAV:   8    -0.451149198300E+03   -0.31370E-05   -0.20094E-04  8632   0.149E-01    0.409E-02
DAV:   9    -0.451149196223E+03    0.20766E-05   -0.35327E-05  5128   0.773E-02
   1 F= -.45114920E+03 E0= -.45114920E+03  d E =-.260716E-19

ZrTa2In2F20, as DFT relaxed it:
P1; a 5.477, b 7.596, c 7.956, α 100.8, β 96.9, γ 97.6
Zr 0.433 0.223 0.344
Ta 0.649 0.732 0.262
Ta 0.025 0.423 0.697
In 0.843 0.076 0.976
In 0.249 0.934 0.617
F 0.863 0.315 0.877
F 0.570 0.178 0.111
F 0.007 0.158 0.621
F 0.580 0.931 0.781
F 0.877 0.580 0.193
F 0.128 0.985 0.857
F 0.494 0.170 0.596
F 0.477 0.485 0.264
F 0.659 0.004 0.336
F 0.893 0.790 0.481
F 0.822 0.849 0.092
F 0.374 0.734 0.102
F 0.784 0.566 0.757
F 0.305 0.422 0.853
F 0.193 0.664 0.691
F 0.786 0.372 0.467
F 0.116 0.224 0.173
F 0.244 0.393 0.502
F 0.431 0.758 0.446
F 0.192 0.002 0.353
Zr has 8 F at 2.02–2.20 Å; Ta has 7 F at 1.85–2.07 Å; In has 6 or 8 F at 2.02–2.29 Å.

The relaxation of ZrTa2In2F20 on the coarser k-mesh, printed by the script:
step   energy/eV  volume/Å³  force/(eV/Å)  pressure/GPa  cycles
   1  -311.00478    323.942        0.4382         2.035       9
   2  -311.01459    317.503        0.4519          2.65      13
   3  -311.04893    315.857        0.1749        -0.156      17
   4  -311.06473    320.487        0.1101        -0.486      12
   5  -311.06658    320.141        0.0728         0.051      14
   6  -311.06931    318.729        0.0269         0.155      13

VASP's OSZICAR for ZrTa2In2F20, on the final 4×3×3 k-mesh:
       N       E                     dE             d eps       ncg     rms          rms(c)
DAV:   1    -0.311367302643E+03   -0.31137E+03   -0.73520E+00  9336   0.153E+01    0.736E+01
DAV:   2    -0.311058162131E+03    0.30914E+00   -0.12522E+00  9848   0.127E+01    0.426E+01
DAV:   3    -0.311074093506E+03   -0.15931E-01   -0.24532E-01  9552   0.490E+00    0.584E+00
DAV:   4    -0.311070133277E+03    0.39602E-02   -0.35737E-02 10024   0.236E+00    0.630E-01
DAV:   5    -0.311070021480E+03    0.11180E-03   -0.72902E-03  9440   0.588E-01    0.363E-01
DAV:   6    -0.311070009203E+03    0.12277E-04   -0.17473E-03  9752   0.648E-01    0.399E-01
DAV:   7    -0.311069942900E+03    0.66304E-04   -0.28478E-04  8944   0.209E-01    0.959E-02
DAV:   8    -0.311069928521E+03    0.14378E-04   -0.13812E-04  8464   0.144E-01    0.983E-02
DAV:   9    -0.311069929387E+03   -0.86570E-06   -0.17437E-05  4856   0.488E-02
   1 F= -.31106993E+03 E0= -.31106993E+03  d E =-.366115E-22

ZrTaIn3F18, as DFT relaxed it:
P1; a 5.468, b 6.746, c 8.877, α 104.1, β 104.5, γ 91.4
Zr 0.744 0.714 0.124
Ta 0.231 0.339 0.923
In 0.602 0.921 0.728
In 0.994 0.509 0.516
In 0.398 0.091 0.308
F 0.634 0.359 0.419
F 0.744 0.773 0.905
F 0.350 0.052 0.863
F 0.351 0.664 0.615
F 0.865 0.780 0.615
F 0.969 0.616 0.313
F 0.351 0.645 0.976
F 0.980 0.498 0.018
F 0.444 0.345 0.783
F 0.578 0.403 0.083
F 0.121 0.245 0.407
F 0.916 0.142 0.840
F 0.220 0.232 0.113
F 0.547 0.777 0.294
F 0.007 0.419 0.732
F 0.479 0.046 0.540
F 0.636 0.015 0.152
F 0.081 0.888 0.185
Zr has 8 F at 2.03–2.19 Å; Ta has 8 F at 1.90–2.05 Å; In has 6 or 7 F at 2.03–2.27 Å.

The relaxation of ZrTaIn3F18 on the coarser k-mesh, printed by the script:
step   energy/eV  volume/Å³  force/(eV/Å)  pressure/GPa  cycles
   1  -267.17207    305.415        0.3961         2.067      10
   2  -267.15914    299.344        0.4014         2.878      19
   3  -267.21207    307.055        0.0506        -0.476      26
   4  -267.21543    306.211        0.0255        -0.041      15

VASP's OSZICAR for ZrTaIn3F18, on the final 5×4×3 k-mesh:
       N       E                     dE             d eps       ncg     rms          rms(c)
DAV:   1    -0.267331637060E+03   -0.26733E+03   -0.56344E+00 15068   0.221E+01    0.549E+01
DAV:   2    -0.267210484128E+03    0.12115E+00   -0.58869E-01 15084   0.100E+01    0.342E+01
DAV:   3    -0.267226825976E+03   -0.16342E-01   -0.24755E-01 15116   0.449E+00    0.124E+00
DAV:   4    -0.267216159391E+03    0.10667E-01   -0.73520E-02 15180   0.379E+00    0.678E-01
DAV:   5    -0.267216070653E+03    0.88738E-04   -0.76337E-03 15252   0.118E+00    0.379E-01
DAV:   6    -0.267216135861E+03   -0.65208E-04   -0.16295E-03 15252   0.366E-01    0.146E-01
DAV:   7    -0.267216122854E+03    0.13007E-04   -0.31579E-04 14508   0.201E-01    0.956E-02
DAV:   8    -0.267216130063E+03   -0.72088E-05   -0.57514E-05  7812   0.966E-02    0.435E-02
DAV:   9    -0.267216130062E+03    0.13497E-08   -0.20226E-05  7772   0.636E-02
   1 F= -.26721613E+03 E0= -.26721613E+03  d E =-.264586E-15

The lowest states of the two searches for ZrTaIn2F15, in the potential:
group  atoms  Å³/atom  meV/atom
P1        38    12.39       0.0
P-1       38    12.03       1.6
P1        38    11.95       3.8
P1        38    11.93       4.0
P-1       38    11.94       5.1
P1        38    12.31       5.7
P1        57    12.54      12.5
P1        38    12.69      12.5
P1        57    12.54      12.5
P1        19    12.65      15.0
P1        57    12.73      15.6
P1        19    12.60      16.7

The lowest of them:
P1; a 7.841, b 7.901, c 7.949, α 78.3, β 81.0, γ 79.7
Zr 0.284 0.461 0.193
Zr 0.693 0.459 0.777
Ta 0.686 0.038 0.331
Ta 0.119 0.056 0.767
In 0.626 0.948 0.864
In 0.755 0.534 0.241
In 0.222 0.948 0.264
In 0.190 0.554 0.688
F 0.500 0.241 0.286
F 0.604 0.220 0.811
F 0.742 0.747 0.042
F 0.182 0.804 0.789
F 0.676 0.024 0.574
F 0.210 0.272 0.766
F 0.486 0.460 0.993
F 0.458 0.953 0.384
F 0.798 0.425 0.006
F 0.430 0.963 0.067
F 0.175 0.499 0.961
F 0.090 0.034 0.013
F 0.454 0.522 0.674
F 0.491 0.564 0.271
F 0.728 0.061 0.088
F 0.919 0.251 0.753
F 0.211 0.218 0.204
F 0.200 0.760 0.480
F 0.735 0.785 0.351
F 0.221 0.726 0.155
F 0.790 0.250 0.316
F 0.134 0.087 0.525
F 0.900 0.955 0.789
F 0.236 0.433 0.457
F 0.945 0.969 0.328
F 0.746 0.467 0.518
F 0.617 0.722 0.772
F 0.012 0.509 0.256
F 0.926 0.579 0.704
F 0.375 0.003 0.750
Zr has 8 F at 2.03–2.29 Å; Ta has 7 F at 1.88–2.00 Å; In has 7 or 8 F at 2.01–2.44 Å.

The lowest states of the two searches for ZrTa2In2F20, in the potential:
group  atoms  Å³/atom  meV/atom
P1        25    12.96       0.0
P1        50    14.39       2.7
P1        50    14.57       3.5
P1        50    14.62       3.8
P1        25    13.82       4.7
P1        25    13.88       5.5
P1        50    13.96       5.8
P1        50    13.88       5.9
P1        25    13.12       6.1
P1        50    13.08      10.1
P1        50    13.12      11.2
P1        50    12.91      11.9

The lowest of them:
P1; a 5.531, b 7.627, c 8.016, α 101.5, β 96.7, γ 98.6
Zr 0.437 0.222 0.346
Ta 0.645 0.734 0.264
Ta 0.030 0.421 0.696
In 0.843 0.077 0.976
In 0.246 0.934 0.615
F 0.883 0.311 0.878
F 0.589 0.185 0.121
F 0.010 0.158 0.620
F 0.563 0.942 0.790
F 0.864 0.586 0.186
F 0.104 0.976 0.845
F 0.491 0.168 0.595
F 0.485 0.488 0.279
F 0.654 0.005 0.337
F 0.892 0.794 0.478
F 0.806 0.854 0.093
F 0.367 0.723 0.109
F 0.796 0.559 0.764
F 0.314 0.434 0.845
F 0.184 0.661 0.676
F 0.789 0.369 0.470
F 0.132 0.215 0.166
F 0.243 0.386 0.499
F 0.433 0.766 0.450
F 0.193 0.001 0.353
Zr has 8 F at 2.01–2.19 Å; Ta has 7 F at 1.84–2.07 Å; In has 6 or 8 F at 2.02–2.30 Å.

The lowest states of the two searches for ZrTaIn3F18, in the potential:
group  atoms  Å³/atom  meV/atom
P1        23    13.28       0.0
P1        23    13.44       1.3
P1        23    13.86       1.5
P1        23    13.75       2.4
P1        23    13.49       3.1
P1        46    13.51       3.2
P1        46    13.24       3.5
P1        46    13.34       3.7
P1        46    13.33       3.9
P1        23    13.70       3.9
P1        46    13.51       4.4
P1        23    14.38       5.6

The lowest of them:
P1; a 5.476, b 6.742, c 8.857, α 104.2, β 104.6, γ 91.4
Zr 0.743 0.714 0.124
Ta 0.231 0.339 0.922
In 0.602 0.922 0.729
In 0.995 0.509 0.516
In 0.398 0.089 0.308
F 0.643 0.350 0.417
F 0.743 0.777 0.907
F 0.351 0.054 0.862
F 0.343 0.672 0.617
F 0.855 0.771 0.616
F 0.962 0.616 0.313
F 0.351 0.644 0.975
F 0.982 0.500 0.018
F 0.442 0.345 0.783
F 0.578 0.404 0.081
F 0.136 0.254 0.409
F 0.917 0.142 0.838
F 0.223 0.232 0.111
F 0.544 0.775 0.291
F 0.009 0.418 0.730
F 0.485 0.043 0.539
F 0.632 0.012 0.152
F 0.077 0.891 0.191
Zr has 8 F at 2.02–2.18 Å; Ta has 8 F at 1.89–2.04 Å; In has 6 or 7 F at 2.02–2.26 Å.

The lowest states of the two searches for ZrTaInF12, in the potential:
group  atoms  Å³/atom  meV/atom
P-1       30    12.62       0.0
P-1       30    12.63       0.0
Pc        30    13.06       8.3
P1        30    12.60       9.0
P1        30    12.59       9.0
I-4       15    12.30      11.8
I-4       15    12.29      11.8
P-1       30    13.24      12.1
P-1       30    12.52      12.1
P-1       30    12.60      14.1
P-1       30    12.60      14.1
P-1       30    12.63      15.1

The lowest of them:
P-1; a 6.992, b 7.164, c 7.706, α 101.0, β 91.2, γ 90.2
Zr 2i 0.747 0.054 0.262
Ta 2i 0.251 0.448 0.734
In 2i 0.744 0.206 0.790
F 2i 0.587 0.317 0.282
F 2i 0.480 0.627 0.294
F 2i 0.025 0.979 0.218
F 2i 0.988 0.388 0.794
F 2i 0.698 0.071 0.004
F 2i 0.908 0.307 0.233
F 2i 0.297 0.571 0.989
F 2i 0.796 0.534 0.498
F 2i 0.289 0.236 0.886
F 2i 0.469 0.994 0.305
F 2i 0.219 0.175 0.593
F 2i 0.204 0.828 0.480
Zr has 8 F at 2.03–2.18 Å; Ta has 8 F at 1.84–2.10 Å; In has 7 F at 2.08–2.14 Å.

The lowest states of the two searches for Zr2TaIn2F19, in the potential:
group  atoms  Å³/atom  meV/atom
P1        24    12.39       0.0
P1        48    12.34       1.1
P-1       48    13.14       3.5
P1        24    13.19       3.7
P-1       48    13.09       4.1
P-1       48    13.09       4.4
P1        24    12.82       4.8
P1        48    12.43       4.8
P1        24    13.19       4.9
P1        24    12.54       6.0
P1        48    12.44       6.5
P1        48    12.50       6.6

The lowest of them:
P1; a 5.310, b 6.926, c 8.582, α 103.1, β 103.4, γ 92.6
Zr 0.577 0.378 0.185
Zr 0.999 0.046 0.031
Ta 0.391 0.628 0.778
In 0.192 0.799 0.419
In 0.785 0.215 0.608
F 0.320 0.867 0.687
F 0.677 0.648 0.687
F 0.262 0.224 0.238
F 0.747 0.115 0.193
F 0.360 0.589 0.272
F 0.502 0.346 0.719
F 0.041 0.062 0.496
F 0.853 0.325 0.037
F 0.165 0.794 0.905
F 0.533 0.976 0.461
F 0.653 0.846 0.943
F 0.078 0.437 0.762
F 0.848 0.620 0.293
F 0.323 0.185 0.976
F 0.094 0.867 0.185
F 0.203 0.543 0.542
F 0.694 0.372 0.431
F 0.486 0.546 0.992
F 0.866 0.055 0.787
Zr has 8 F at 2.01–2.21 Å; Ta has 8 F at 1.88–2.05 Å; In has 6 or 7 F at 2.04–2.25 Å.

The lowest states of the two searches for ZrTa3In2F25, in the potential:
group  atoms  Å³/atom  meV/atom
P1        62    13.69       0.0
P1        62    14.17       1.4
P1        62    13.67       1.9
P1        62    13.67       2.8
P1        62    14.09       3.4
P1        62    13.80       3.6
P1        62    13.75       4.1
P1        62    13.93       5.2
P1        62    14.08       7.2
P1        62    14.07       7.5
P1        62    13.86       9.4
P1        62    13.59       9.7

The lowest of them:
P1; a 9.058, b 10.154, c 10.238, α 105.5, β 97.8, γ 106.2
Zr 0.046 0.870 0.311
Zr 0.006 0.875 0.708
Ta 0.027 0.231 0.035
Ta 0.456 0.996 0.161
Ta 0.644 0.525 0.142
Ta 0.004 0.454 0.580
Ta 0.470 0.194 0.700
Ta 0.553 0.742 0.609
In 0.313 0.607 0.222
In 0.751 0.836 0.956
In 0.282 0.268 0.373
In 0.798 0.092 0.507
F 0.123 0.152 0.180
F 0.389 0.788 0.155
F 0.679 0.462 0.293
F 0.569 0.660 0.286
F 0.540 0.332 0.043
F 0.304 0.425 0.281
F 0.623 0.137 0.145
F 0.496 0.542 0.524
F 0.960 0.313 0.191
F 0.849 0.694 0.269
F 0.431 0.184 0.264
F 0.019 0.518 0.427
F 0.586 0.019 0.342
F 0.117 0.451 0.072
F 0.373 0.018 0.552
F 0.380 0.704 0.444
F 0.264 0.955 0.255
F 0.859 0.954 0.354
F 0.141 0.089 0.417
F 0.557 0.888 0.027
F 0.021 0.041 0.887
F 0.951 0.865 0.121
F 0.424 0.518 0.065
F 0.141 0.707 0.265
F 0.769 0.735 0.587
F 0.976 0.283 0.650
F 0.531 0.112 0.827
F 0.596 0.671 0.772
F 0.401 0.784 0.697
F 0.169 0.371 0.503
F 0.168 0.531 0.736
F 0.663 0.181 0.627
F 0.805 0.496 0.056
F 0.814 0.455 0.625
F 0.627 0.900 0.533
F 0.284 0.218 0.735
F 0.891 0.238 0.890
F 0.592 0.385 0.798
F 0.034 0.674 0.653
F 0.300 0.970 0.015
F 0.702 0.908 0.775
F 0.226 0.953 0.757
F 0.846 0.059 0.039
F 0.229 0.262 0.007
F 0.859 0.265 0.426
F 0.052 0.848 0.502
F 0.931 0.018 0.635
F 0.440 0.277 0.541
F 0.914 0.780 0.848
F 0.669 0.679 0.045
Zr has 7 F at 1.87–2.19 Å; Ta has 6 or 7 F at 1.83–2.11 Å; In has 6 or 7 F at 2.04–2.23 Å.
